# A search for the easiest sulfiding for S36: Ca9Ge4Kr5O27

Its self-consistent runs, the preliminary ones and those for corrections included. Energies and band edges depend on the cutoff and k-points, and different programs and functionals share no zero
| Program | Functional | Cutoff (eV) | Cell | Å³/atom | k-points | Energy (eV) | Pressure (GPa) | Largest force (eV/Å) |
| --- | --- | --- | --- | --- | --- | --- | --- | --- |
| VASP | r2scan+rvv10 (spin) | 500 | Kr1 | 54.180 | 10 | −12.25009 |  | 0.0000 |
| VASP | r2scan+rvv10 | 600 | Kr1 | 43.948 | 8 | −12.26889 | 0.001 | 0.0000 |
| VASP | r2scan+rvv10 | 600 | Kr1 | 44.009 | 8 | −12.26890 | 0.000 | 0.0000 |
| VASP | r2scan+rvv10 | 600 | Kr1 | 44.009 | 22 | −12.26941 | −0.014 | 0.0000 |
| VASP | r2scan+rvv10 (spin) | 500 | O8 | 12.975 | 12 | −45.84282 |  | 0.6843 |
| VASP | r2scan+rvv10 (spin) | 600 | O8 | 16.455 | 12 | −46.56322 | 0.073 | 0.0369 |
| VASP | r2scan+rvv10 (spin) | 600 | O8 | 16.382 | 9 | −46.56355 | 0.006 | 0.0039 |
| VASP | r2scan+rvv10 | 500 | O8 | 16.382 | 9 | −40.87446 |  | 0.2175 |
| VASP | r2scan+rvv10 (spin) | 500 | O8 | 16.382 | 9 | −46.54379 |  | 0.1064 |
| VASP | r2scan+rvv10 (spin) | 500 | O8 | 16.382 | 9 | −46.54180 |  | 0.0977 |
| VASP | r2scan+rvv10 (spin) | 500 | O16 | 16.382 | 9 | −93.07050 |  | 0.0945 |
| VASP | r2scan+rvv10 (spin) | 500 | O16 | 16.382 | 10 | −93.08611 |  | 0.0901 |
| VASP | r2scan+rvv10 (spin) | 600 | O8 | 16.382 | 26 | −46.56329 | −0.103 | 0.0045 |
| VASP | r2scan+rvv10 (spin) | 500 | O8 | 12.975 | 24 | −45.84319 |  | 0.6848 |
| VASP | r2scan+rvv10 (spin) | 500 | O8 | 12.975 | 24 | −46.15198 |  | 0.6853 |
| VASP | r2scan+rvv10 (spin) | 500 | O16 | 12.975 | 22 | −92.15458 |  | 0.7489 |
| VASP | r2scan+rvv10 (spin) | 500 | Ca2O4 | 12.325 | 21 | −59.79426 |  | 0.1237 |
| VASP | r2scan+rvv10 | 600 | Ca2O4 | 12.144 | 18 | −59.81788 | 0.023 | 0.0125 |
| VASP | r2scan+rvv10 | 600 | Ca2O4 | 12.144 | 95 | −59.81779 | 0.030 | 0.0126 |
| VASP | r2scan+rvv10 (spin) | 500 | Ca8Ge4O16 | 14.464 | 6 | −319.04652 |  | 0.2041 |
| VASP | r2scan+rvv10 | 600 | Ca8Ge4O16 | 14.283 | 5 | −319.14020 | 0.009 | 0.0185 |
| VASP | r2scan+rvv10 | 600 | Ca8Ge4O16 | 14.283 | 16 | −319.14242 | −0.001 | 0.0193 |
| VASP | r2scan+rvv10 | 600 | S1H2 | 650.000 | 1 | −14.82476 | −0.001 | 0.0002 |
| VASP | r2scan+rvv10 | 600 | O1H2 | 650.000 | 1 | −15.06425 | −0.002 | 0.0013 |
| VASP | r2scan+rvv10 | 600 | O1H2 | 650.000 | 1 | −15.06427 | −0.002 | 0.0012 |
| VASP | r2scan+rvv10 (spin) | 500 | Ca16Ge16O48 | 12.122 | 3 | −885.85436 |  | 0.2712 |
| VASP | r2scan+rvv10 | 600 | Ca16Ge16O48 | 12.010 | 3 | −886.05666 | 0.023 | 0.0239 |
| VASP | r2scan+rvv10 | 600 | Ca16Ge16O48 | 12.010 | 6 | −886.06677 | −0.001 | 0.0235 |
| VASP | r2scan+rvv10 (spin) | 500 | Ca2S2O8 | 12.693 | 12 | −114.36568 |  | 0.0663 |
| VASP | r2scan+rvv10 | 600 | Ca2S2O8 | 12.461 | 12 | −114.44795 | 0.020 | 0.0026 |
| VASP | r2scan+rvv10 | 600 | Ca2S2O8 | 12.461 | 32 | −114.44788 | −0.064 | 0.0026 |
| VASP | r2scan+rvv10 (spin) | 500 | Ca10Ge6O22 | 13.695 | 7 | −429.39062 |  | 0.2512 |
| VASP | r2scan+rvv10 | 600 | Ca10Ge6O22 | 13.502 | 6 | −429.50825 | 0.050 | 0.0040 |
| VASP | r2scan+rvv10 | 600 | Ca10Ge6O22 | 13.502 | 26 | −429.51034 | −0.166 | 0.0044 |
